# A pull to the peak of the stress for F1-1: BaCaPb4Br2O5

Its self-consistent runs, the preliminary ones and those for corrections included. Energies and band edges depend on the cutoff and k-points, and different programs and functionals share no zero. A gap that is reported also takes in k-points off these meshes
| Program | Functional | Cutoff (eV) | Cell | Å³/atom | k-points | Energy (eV) | Band edges on its mesh (eV) | Pressure (GPa) | Largest force (eV/Å) |
| --- | --- | --- | --- | --- | --- | --- | --- | --- | --- |
| Our DFT code | r2scan+rvv10 | 500 | Ba4Ca4Pb16O20Br8 | 22.805 | 6 | −255554.76416 | 6.3856 9.2982 | −0.001 | 0.0009 |
| Our DFT code | r2scan+rvv10 | 500 | Ba4Ca4Pb16O20Br8 | 22.805 | 15 | −255554.76477 | 6.3758 9.3050 | −0.001 | 0.0009 |
| Our DFT code | r2scan+rvv10 | 500 | Ba4Ca4Pb16O20Br8 | 22.905 | 8 | −255554.74850 | 6.3159 9.2462 | −0.201 | 0.0006 |
| Our DFT code | r2scan+rvv10 | 500 | Ba4Ca4Pb16O20Br8 | 23.159 | 8 | −255554.73065 | 6.1837 9.1216 | −0.396 | 0.0013 |
| Our DFT code | r2scan+rvv10 | 500 | Ba4Ca4Pb16O20Br8 | 23.107 | 8 | −255554.71710 | 6.2244 9.1434 | −0.567 | 0.0019 |
| Our DFT code | r2scan+rvv10 | 500 | Ba4Ca4Pb16O20Br8 | 22.798 | 8 | −255554.75017 | 6.3740 9.2989 | −0.122 | 0.0010 |
| Our DFT code | r2scan+rvv10 | 500 | Ba4Ca4Pb16O20Br8 | 22.811 | 8 | −255554.75016 | 6.3669 9.2926 | −0.133 | 0.0006 |
| Our DFT code | r2scan+rvv10 | 500 | Ba4Ca4Pb16O20Br8 | 22.807 | 8 | −255554.53812 | 6.3856 9.2598 | −0.435 | 0.0003 |
| Our DFT code | r2scan+rvv10 | 500 | Ba4Ca4Pb16O20Br8 | 22.883 | 8 | −255554.53927 | 6.3439 9.2220 | −0.507 | 0.0015 |
| Our DFT code | r2scan+rvv10 | 500 | Ba4Ca4Pb16O20Br8 | 22.935 | 8 | −255553.92721 | 6.3204 9.1574 | −0.658 | 0.0008 |
| Our DFT code | r2scan+rvv10 | 500 | Ba4Ca4Pb16O20Br8 | 23.187 | 8 | −255553.93672 | 6.1849 9.0349 | −0.883 | 0.0019 |
| Our DFT code | r2scan+rvv10 | 500 | Ba4Ca4Pb16O20Br8 | 23.455 | 8 | −255553.14128 | 6.0231 8.8780 | −0.852 | 0.0016 |
| Our DFT code | r2scan+rvv10 | 500 | Ba4Ca4Pb16O20Br8 | 23.619 | 8 | −255553.14680 | 5.9402 8.8019 | −1.006 | 0.0009 |
| Our DFT code | r2scan+rvv10 | 500 | Ba4Ca4Pb16O20Br8 | 24.023 | 8 | −255552.30075 | 5.7444 8.5996 | −0.905 | 0.0027 |
| Our DFT code | r2scan+rvv10 | 500 | Ba4Ca4Pb16O20Br8 | 24.186 | 8 | −255552.30594 | 5.6646 8.5307 | −1.022 | 0.0039 |
| Our DFT code | r2scan+rvv10 | 500 | Ba4Ca4Pb16O20Br8 | 24.736 | 8 | −255551.49401 | 5.4393 8.3005 | −0.840 | 0.0065 |
| Our DFT code | r2scan+rvv10 | 500 | Ba4Ca4Pb16O20Br8 | 24.885 | 8 | −255551.49817 | 5.3686 8.2430 | −0.931 | 0.0087 |
| Our DFT code | r2scan+rvv10 | 500 | Ba4Ca4Pb16O20Br8 | 24.537 | 8 | −255551.89204 | 5.5152 8.3762 | −1.010 | 0.0089 |
